# Phonons of LiAg3O2 in DFT: LiAgH2O2

Calculated with VASP (r²SCAN+rVV10) and phonopy.

## The displacements

| Run | Atom | Displacement (Å) | Energy above the undisplaced cell (meV) | Restoring force over displacement (eV/Å²) | Electronic steps |
| --- | --- | --- | --- | --- | --- |
| 1 | Li 1 | 0.0168 −0.0094 −0.0053 | 0.90 | 4.239 | 11 |
| 2 | Li 1 | 0.0000 0.0000 0.0200 | 0.90 | 3.911 | 11 |
| 3 | Ag 13 | 0.0168 −0.0094 −0.0053 | 2.19 | 10.151 | 11 |
| 4 | Ag 13 | 0.0168 0.0094 0.0053 | 1.10 | 4.709 | 11 |
| 5 | Ag 13 | 0.0000 0.0000 0.0200 | 2.47 | 11.547 | 11 |
| 6 | Ag 25 | 0.0168 −0.0094 −0.0053 | 1.15 | 4.924 | 11 |
| 7 | Ag 25 | 0.0168 0.0094 0.0053 | 0.71 | 2.732 | 11 |
| 8 | Ag 25 | 0.0000 0.0000 0.0200 | 2.47 | 11.556 | 11 |
| 9 | Ag 31 | 0.0168 −0.0094 −0.0053 | 3.37 | 16.008 | 11 |
| 10 | Ag 31 | 0.0168 0.0094 0.0053 | 1.44 | 6.365 | 11 |
| 11 | Ag 31 | 0.0000 0.0000 0.0200 | 1.31 | 5.697 | 11 |
| 12 | O 49 | 0.0168 −0.0094 −0.0053 | 2.34 | 10.023 | 11 |
| 13 | O 49 | 0.0168 0.0094 0.0053 | 1.84 | 8.096 | 11 |
| 14 | O 49 | 0.0000 0.0000 0.0200 | 1.91 | 8.764 | 11 |
| 15 | Li 1 | −0.0168 0.0094 0.0053 | 0.92 | 3.605 | 11 |
| 16 | O 49 | −0.0168 0.0094 0.0053 | 2.01 | 10.075 | 11 |
| 17 | O 49 | −0.0168 −0.0094 −0.0053 | 1.88 | 8.824 | 11 |
| 18 | O 49 | 0.0000 0.0000 −0.0200 | 1.93 | 8.752 | 11 |
| 19 | Li 1 | 0.0000 0.0000 −0.0200 | 0.90 | 3.905 | 11 |
| 20 | Ag 13 | −0.0168 0.0094 0.0053 | 2.19 | 10.132 | 11 |
| 21 | Ag 13 | −0.0168 −0.0094 −0.0053 | 1.10 | 4.711 | 11 |
| 22 | Ag 13 | 0.0000 0.0000 −0.0200 | 2.47 | 11.549 | 11 |
| 23 | Ag 25 | −0.0168 0.0094 0.0053 | 1.15 | 4.920 | 11 |
| 24 | Ag 25 | −0.0168 −0.0094 −0.0053 | 0.71 | 2.731 | 11 |
| 25 | Ag 25 | 0.0000 0.0000 −0.0200 | 2.47 | 11.545 | 11 |
| 26 | Ag 31 | −0.0168 0.0094 0.0053 | 3.37 | 16.014 | 11 |
| 27 | Ag 31 | −0.0168 −0.0094 −0.0053 | 1.44 | 6.368 | 11 |
| 28 | Ag 31 | 0.0000 0.0000 −0.0200 | 1.31 | 5.692 | 11 |

## The run that the report quotes

```
DAV:   5    -0.911505808492E+03   -0.73862E-03   -0.37222E-03 12408   0.336E-01    0.834E-02
DAV:   6    -0.911506033204E+03   -0.22471E-03   -0.40123E-04 13024   0.110E-01    0.484E-02
DAV:   7    -0.911506240969E+03   -0.20776E-03   -0.94383E-05 11576   0.338E-02    0.888E-03
DAV:   8    -0.911506251568E+03   -0.10599E-04   -0.61005E-06  5928   0.186E-02    0.351E-03
DAV:   9    -0.911506244995E+03    0.65737E-05   -0.44038E-06  5408   0.630E-03    0.226E-03
DAV:  10    -0.911506242473E+03    0.25218E-05   -0.11467E-06  4552   0.674E-03    0.101E-03
DAV:  11    -0.911506241770E+03    0.70318E-06   -0.56227E-07  4472   0.365E-03
   1 F= -.91150624E+03 E0= -.91150624E+03  d E =-.245228E-51
```

```
  FREE ENERGIE OF THE ION-ELECTRON SYSTEM (eV)
  ---------------------------------------------------
  free  energy   TOTEN  =      -911.50624177 eV

  energy  without entropy=     -911.50624177  energy(sigma->0) =     -911.50624177
 POSITION                                       TOTAL-FORCE (eV/Angst)
 -----------------------------------------------------------------------------------
      2.96013     -0.00000      1.40919        -0.002834     -0.001902      0.004383
      2.96013     -0.00000      7.04596         0.003689      0.000039     -0.000246
      8.88040      0.00000      1.40919         0.004350      0.001106      0.000324
      8.88040      0.00000      7.04596         0.004382      0.001023     -0.000369
     14.80067     -0.00000      1.40919        -0.001905     -0.002555     -0.004336
     14.80067     -0.00000      7.04596         0.002876      0.000289      0.000170
      2.96013     -0.00000      4.22758        -0.008415     -0.002835     -0.004133
      2.96013     -0.00000      9.86434        -0.003763     -0.000032      0.000253
      8.88040      0.00000      4.22758        -0.002823      0.000652      0.000363
      8.88040      0.00000      9.86434        -0.002764      0.000575     -0.000316
     14.80067     -0.00000      4.22758        -0.010504     -0.002479      0.004396
     14.80067     -0.00000      9.86434        -0.003752     -0.000475     -0.000349
      1.90101      0.94333      5.63677        -0.000330      0.002898      0.001291
      1.90101      0.94333     11.27354        -0.001980      0.002398      0.000743
      7.82128      0.94333      5.63677        -0.001605      0.000874      0.000349
      7.82128      0.94333     11.27354        -0.000925      0.000458      0.000371
     13.74155      0.94333      5.63677         0.002133      0.001529     -0.001427
     13.74155      0.94333     11.27354         0.001591      0.002317      0.002381
      4.01926      0.94333      2.81839         0.002594      0.003826      0.000385
      4.01926      0.94333      8.45515         0.000381      0.001557      0.000574
      9.93953      0.94333      2.81839         0.000426      0.000554     -0.000531
      9.93953      0.94333      8.45515         0.000218      0.000801      0.001423
     15.85980      0.94333      2.81839        -0.142515      0.056742      0.002494
     15.85980      0.94333      8.45515         0.000504      0.001783      0.000466
      9.93953     -0.94333     -0.00000        -0.001033     -0.002448     -0.000504
      9.93953     -0.94333      5.63677        -0.000332     -0.002893     -0.000459
     15.85980     -0.94333     -0.00000         0.000101     -0.000377      0.000382
     15.85980     -0.94333      5.63677        -0.001587     -0.000916     -0.000031
      4.01926     -0.94333     -0.00000         0.002714     -0.001893     -0.002216
      4.01926     -0.94333      5.63677         0.002126     -0.001063      0.001474
      7.82128     -0.94333      2.81838        -0.000113     -0.002594     -0.001439
      7.82128     -0.94333      8.45515        -0.000380     -0.002433      0.000477
     13.74155     -0.94333      2.81838         0.002054      0.000674     -0.000556
     13.74155     -0.94333      8.45515        -0.000184     -0.001642     -0.000371
      1.90101     -0.94333      2.81838        -0.129268      0.047298      0.002320
      1.90101     -0.94333      8.45515         0.000003     -0.001399     -0.000502
     10.36047     -2.46955     -1.40919         0.000520     -0.001266     -0.000516
     10.36047     -2.46955      4.22758         0.000200     -0.000118     -0.000010
      7.40034      2.46955      1.40919         0.000161     -0.000066      0.000036
      7.40034      2.46955      7.04596         0.000529     -0.001574     -0.000512
      4.44020     -2.46955     -1.40919        -0.000702      0.000756     -0.000111
      4.44020     -2.46955      4.22758        -0.000765      0.000594     -0.000233
      7.40034     -2.46955      1.40919        -0.001931      0.014554      0.010749
      7.40034     -2.46955      7.04596        -0.000023     -0.000274     -0.000402
      4.44020      2.46955      4.22758        -0.000065     -0.000432     -0.000658
      4.44020      2.46955      9.86434        -0.000084      0.000011     -0.000136
     10.36047      2.46955      4.22758        -0.001723      0.014016      0.010563
     10.36047      2.46955      9.86434        -0.000072     -0.000351     -0.000486
     10.36047     -2.46955      1.40919         0.001088     -0.000277      0.000357
     10.36047     -2.46955      7.04596         0.000050     -0.000204      0.000280
      7.40034      2.46955      4.22758         0.001068     -0.000262      0.000338
      7.40034      2.46955      9.86434         0.000184     -0.000245      0.000210
      4.44020     -2.46955      1.40919        -0.001240      0.000660      0.000896
      4.44020     -2.46955      7.04596        -0.000138      0.000764     -0.000699
      8.86356     -4.92973      0.00535         0.287562     -0.149393     -0.030446
      0.00000      0.00000      8.45515         0.000172     -0.000275      0.000077
      5.92027     -0.00000      2.81838        -0.001195      0.000803      0.000032
      5.92027     -0.00000      8.45515        -0.000573      0.000450     -0.000035
     11.84054     -0.00000      2.81838        -0.000921      0.000633      0.000106
     11.84054     -0.00000      8.45515        -0.000895      0.000503     -0.000091
      0.00000      0.00000      0.00000         0.004133     -0.001125      0.010743
      0.00000      0.00000      5.63677         0.004453     -0.001215      0.010897
      5.92027     -0.00000      0.00000        -0.000139     -0.000081     -0.000151
      5.92027     -0.00000      5.63677        -0.000246      0.000043      0.000163
     11.84054     -0.00000      0.00000        -0.000606     -0.000133      0.000029
     11.84054     -0.00000      5.63677        -0.000149     -0.000019     -0.000037
      7.40034     -2.46955     -1.40919        -0.000588      0.012678     -0.010283
      7.40034     -2.46955      4.22758        -0.000281     -0.000218      0.000708
      4.44020      2.46955      1.40919        -0.000142     -0.000256      0.000393
      4.44020      2.46955      7.04596        -0.000026     -0.000215      0.000396
     10.36047      2.46955      1.40919        -0.000217     -0.000063      0.000454
     10.36047      2.46955      7.04596        -0.000530      0.012140     -0.009855
 -----------------------------------------------------------------------------------
    total drift:                                0.000354      0.000293     -0.000158
```

## Frequencies at the wave vectors that the supercell holds, in THz

(0.000, −0.333, −0.333): 0.98 1.31 1.48 1.64 1.83 1.87 2.00 2.05 2.38 2.56 2.97 3.07 3.14 3.35 3.43 4.70 4.75 4.89 7.07 9.88 10.17 10.28 10.86 11.04 12.01 12.08 12.39 12.71 13.07 13.08 13.47 13.58 13.60 14.60 15.14 15.59

(0.500, 0.000, 0.000): 1.21 1.21 1.62 1.62 2.30 2.30 2.53 2.53 2.73 2.73 3.32 3.32 3.37 3.37 3.67 3.67 3.79 3.79 9.67 9.67 10.21 10.21 10.78 10.78 11.45 11.45 12.71 12.71 13.03 13.03 14.04 14.04 14.22 14.22 14.75 14.75

(0.500, −0.333, −0.333): 1.52 1.52 1.90 1.90 2.23 2.23 2.41 2.41 2.89 2.89 3.05 3.05 3.30 3.30 3.68 3.68 3.93 3.93 9.41 9.41 9.93 9.93 10.88 10.88 11.77 11.77 12.79 12.79 13.06 13.06 13.71 13.71 13.98 13.98 14.85 14.85

Further known sources of error: the PAW files or their frozen cores; the phonons' missing dipole–dipole term.
